# A search for the first reaction for S1: GdTlSnS4

Its self-consistent runs, the preliminary ones and those for corrections included. Energies and band edges depend on the cutoff and k-points, and different programs and functionals share no zero
| Program | Functional | Cutoff (eV) | Cell | Å³/atom | k-points | Energy (eV) | Pressure (GPa) | Largest force (eV/Å) |
| --- | --- | --- | --- | --- | --- | --- | --- | --- |
| VASP | r2scan+rvv10 (spin) | 500 | Sn1S2 | 24.405 | 12 | −41.48978 |  | 0.0023 |
| VASP | r2scan+rvv10 | 600 | Sn1S2 | 23.222 | 12 | −41.50571 | −0.036 | 0.0010 |
| VASP | r2scan+rvv10 | 600 | Sn1S2 | 23.222 | 40 | −41.52366 | −0.042 | 0.0206 |
| VASP | r2scan+rvv10 (spin) | 500 | Gd1Tl1S2 | 26.816 | 8 | −115.31315 |  | 0.0099 |
| VASP | r2scan+rvv10 (spin) | 600 | Gd1Tl1S2 | 26.364 | 8 | −115.31267 | 0.009 | 0.0003 |
| VASP | r2scan+rvv10 (spin) | 500 | Gd2Tl2S4 | 26.364 | 13 | −230.63573 |  | 0.0075 |
| VASP | r2scan+rvv10 (spin) | 500 | Gd1Tl1S2 | 26.364 | 10 | −115.31484 |  | 0.0019 |
| VASP | r2scan+rvv10 (spin) | 500 | Gd1Tl1S2 | 26.364 | 8 | −115.31919 |  | 0.0108 |
| VASP | r2scan+rvv10 (spin) | 500 | Gd2Tl2S4 | 26.364 | 5 | −230.63756 |  | 0.0075 |
| VASP | r2scan+rvv10 (spin) | 500 | Gd1Tl1S2 | 26.364 | 10 | −115.31837 |  | 0.0066 |
| VASP | r2scan+rvv10 (spin) | 500 | Gd2Tl2S4 | 26.364 | 21 | −230.63597 |  | 0.0062 |
| VASP | r2scan+rvv10 (spin) | 500 | Gd1Tl1S2 | 26.364 | 20 | −115.31458 |  | 0.0015 |
| VASP | r2scan+rvv10 (spin) | 600 | Gd1Tl1S2 | 26.364 | 32 | −115.33182 | −0.057 | 0.0052 |
| VASP | r2scan+rvv10 (spin) | 500 | Gd8S16 | 20.797 | 6 | −495.87844 |  | 0.1436 |
| VASP | r2scan+rvv10 (spin) | 600 | Gd8S16 | 20.459 | 6 | −496.00656 | −0.009 | 0.0106 |
| VASP | r2scan+rvv10 (spin) | 600 | Gd8S16 | 20.459 | 22 | −495.95440 | 0.080 | 0.0595 |
| VASP | r2scan+rvv10 (spin) | 500 | Gd8S16 | 20.459 | 8 | −495.85529 |  | 0.0917 |
| VASP | r2scan+rvv10 (spin) | 500 | Gd8S16 | 20.459 | 8 | −495.83799 |  | 0.0919 |
| VASP | r2scan+rvv10 (spin) | 500 | Gd8S16 | 20.459 | 8 | −495.83488 |  | 0.0921 |
| VASP | r2scan+rvv10 (spin) | 500 | Gd8S16 | 20.459 | 8 | −495.85640 |  | 0.0925 |
| VASP | r2scan+rvv10 (spin) | 600 | Gd8S16 | 20.459 | 18 | −495.97331 | 0.048 | 0.0599 |
| VASP | r2scan+rvv10 (spin) | 500 | Gd2S1O2 | 17.161 | 12 | −117.27811 |  | 0.0342 |
| VASP | r2scan+rvv10 (spin) | 600 | Gd2S1O2 | 16.973 | 9 | −117.29474 | 0.182 | 0.0055 |
| VASP | r2scan+rvv10 (spin) | 500 | Gd2S1O2 | 16.973 | 12 | −117.29298 |  | 0.0116 |
| VASP | r2scan+rvv10 (spin) | 500 | Gd2S1O2 | 16.973 | 12 | −117.28255 |  | 0.0050 |
| VASP | r2scan+rvv10 (spin) | 500 | Gd4S2O4 | 16.973 | 13 | −234.58802 |  | 0.0130 |
| VASP | r2scan+rvv10 (spin) | 500 | Gd2S1O2 | 16.973 | 14 | −117.28177 |  | 0.0051 |
| VASP | r2scan+rvv10 (spin) | 500 | Gd4S2O4 | 16.973 | 7 | −234.57309 |  | 0.0064 |
| VASP | r2scan+rvv10 (spin) | 500 | Gd4S2O4 | 16.973 | 13 | −234.58100 |  | 0.0102 |
| VASP | r2scan+rvv10 (spin) | 500 | Gd4S2O4 | 16.973 | 16 | −234.57485 |  | 0.0160 |
| VASP | r2scan+rvv10 (spin) | 600 | Gd2S1O2 | 16.973 | 38 | −117.31065 | −0.018 | 0.0072 |
| VASP | r2scan+rvv10 (spin) | 500 | Tl8Sn4S12 | 26.980 | 5 | −624.44091 |  | 0.1107 |
| VASP | r2scan+rvv10 | 600 | Tl8Sn4S12 | 26.089 | 4 | −624.52398 | 0.062 | 0.0196 |
| VASP | r2scan+rvv10 | 600 | Tl8Sn4S12 | 26.089 | 15 | −624.54278 | 0.093 | 0.0226 |
| VASP | r2scan+rvv10 (spin) | 500 | Gd4S4O4 | 17.178 | 12 | −250.06020 |  | 0.0911 |
| VASP | r2scan+rvv10 (spin) | 600 | Gd4S4O4 | 17.011 | 7 | −250.03496 | 0.020 | 0.0025 |
| VASP | r2scan+rvv10 (spin) | 500 | Gd4S4O4 | 17.011 | 8 | −250.09110 |  | 0.1030 |
| VASP | r2scan+rvv10 (spin) | 500 | Gd4S4O4 | 17.011 | 8 | −250.07430 |  | 0.1049 |
| VASP | r2scan+rvv10 (spin) | 500 | Gd4S4O4 | 17.011 | 8 | −250.09670 |  | 0.1040 |
| VASP | r2scan+rvv10 (spin) | 500 | Gd4S4O4 | 17.011 | 8 | −250.09023 |  | 0.1039 |
| VASP | r2scan+rvv10 (spin) | 500 | Gd8S8O8 | 17.011 | 8 | −500.19048 |  | 0.1055 |
| VASP | r2scan+rvv10 (spin) | 500 | Gd4S4O4 | 17.011 | 12 | −250.07527 |  | 0.1050 |
| VASP | r2scan+rvv10 (spin) | 500 | Gd8S8O8 | 17.011 | 8 | −500.18503 |  | 0.1022 |
| VASP | r2scan+rvv10 (spin) | 600 | Gd4S4O4 | 17.011 | 27 | −250.12394 | −0.172 | 0.0837 |
| VASP | r2scan+rvv10 (spin) | 500 | Tl4Sn4S10 | 26.769 | 6 | −395.08834 |  | 0.0662 |
| VASP | r2scan+rvv10 | 600 | Tl4Sn4S10 | 25.999 | 4 | −395.17117 | 0.018 | 0.0097 |
| VASP | r2scan+rvv10 | 600 | Tl4Sn4S10 | 25.999 | 16 | −395.15770 | 0.082 | 0.0252 |
